# Phonons of MgI2 in DFT: Mg3TeI10

Calculated with VASP (r²SCAN+rVV10) and phonopy.

## The displacements

| Run | Atom | Displacement (Å) | Energy above the undisplaced cell (meV) | Restoring force over displacement (eV/Å²) | Electronic steps |
| --- | --- | --- | --- | --- | --- |
| 1 | Mg 1 | −0.0077 −0.0133 0.0128 | 0.69 | 3.456 | 8 |
| 2 | I 13 | −0.0077 −0.0133 0.0128 | 0.45 | 3.526 | 8 |
| 3 | I 13 | 0.0077 0.0133 −0.0128 | 1.00 | 3.690 | 8 |
| 4 | Mg 1 | 0.0077 0.0133 −0.0128 | 0.69 | 3.456 | 8 |

## The run that the report quotes

```
DAV:   2    -0.676334854766E+03    0.44090E-01   -0.30142E-01   304   0.120E+00    0.312E+00
DAV:   3    -0.676311392315E+03    0.23462E-01   -0.12839E-01   296   0.699E-01    0.762E-01
DAV:   4    -0.676311574981E+03   -0.18267E-03   -0.10299E-02   312   0.228E-01    0.391E-01
DAV:   5    -0.676311056928E+03    0.51805E-03   -0.66056E-04   320   0.627E-02    0.336E-01
DAV:   6    -0.676310658849E+03    0.39808E-03   -0.17028E-03   296   0.822E-02    0.111E-01
DAV:   7    -0.676310694407E+03   -0.35557E-04   -0.28441E-04   296   0.327E-02    0.284E-02
DAV:   8    -0.676310695363E+03   -0.95659E-06   -0.57840E-06   304   0.653E-03
   1 F= -.67631070E+03 E0= -.67631070E+03  d E =-.411049E-17
```

```
  FREE ENERGIE OF THE ION-ELECTRON SYSTEM (eV)
  ---------------------------------------------------
  free  energy   TOTEN  =      -676.31069536 eV

  energy  without entropy=     -676.31069536  energy(sigma->0) =     -676.31069536
 POSITION                                       TOTAL-FORCE (eV/Angst)
 -----------------------------------------------------------------------------------
     -0.00000      0.00000      0.00000         0.001719      0.000381     -0.003458
    -12.46910     -0.00000      6.89983         0.000008      0.001356     -0.001189
     -8.31273      0.00000      6.89983         0.000511     -0.000034     -0.000022
     -4.15637      0.00000      6.89983        -0.000099     -0.002553     -0.000713
     -6.23455     -3.59952      6.89983        -0.007220      0.008630     -0.010477
    -10.39092     -3.59952     -0.00000         0.018068      0.012414     -0.018161
     -6.23455     -3.59952      0.00000        -0.000484     -0.000357      0.000135
     -6.23455      3.59952      6.89983         0.000211     -0.001686     -0.001154
     -8.31273     -0.00000      0.00000        -0.000910     -0.000900      0.000751
     -4.15637     -0.00000     -0.00000        -0.000779     -0.000319     -0.000873
    -10.39092      3.59952     -0.00000        -0.000113     -0.000783     -0.000788
     -6.23455      3.59952      0.00000        -0.000531      0.000891     -0.000930
    -12.46141     -4.78603      1.65392        -0.026036     -0.044277      0.075189
     -8.31274     -4.79936      1.66669         0.003838     -0.001001      0.022435
     -8.31274      2.39968      8.56652         0.000515      0.001237      0.022231
    -12.46910      2.39968      1.66669         0.000046      0.000080      0.022010
     -6.23455     -1.19984      8.56652        -0.002661      0.002682      0.021739
    -10.39092     -1.19984      1.66669         0.003583      0.007099      0.021865
     -6.23455     -1.19984      1.66669         0.000203      0.000228      0.021789
     -2.07819     -1.19984      1.66669         0.004555      0.007734      0.023426
     -8.31274      2.39968      1.66669         0.000823      0.001038      0.022229
     -4.15637      2.39968      1.66669         0.005006     -0.001239      0.022844
    -10.39092      5.99920      1.66669        -0.003152      0.004040      0.022879
    -10.39092     -1.19984      8.56652        -0.000145     -0.000128      0.022143
     -6.23455      1.19984     -1.66669        -0.000979      0.001007     -0.023580
     -6.23455     -5.99920      5.23314        -0.001045     -0.001999     -0.021245
    -14.54728      1.19984      5.23314         0.003977     -0.004569     -0.027563
    -10.39092      1.19984      5.23314         0.000098      0.000017     -0.021956
    -12.46910     -2.39968      5.23314        -0.000172     -0.000607     -0.021682
     -8.31273     -2.39968      5.23314        -0.000412     -0.000278     -0.021907
     -4.15636     -2.39968      5.23314        -0.001210      0.009639     -0.033442
     -8.31273     -2.39968     -1.66669         0.000560      0.000116     -0.022182
     -6.23455      1.19984      5.23314        -0.000101      0.000385     -0.021893
    -10.39092      1.19984     -1.66669         0.002205      0.001442     -0.024893
     -8.31273      4.79936      5.23314         0.000284      0.000152     -0.021806
     -4.15637      4.79936      5.23314        -0.000160      0.000163     -0.021752
 -----------------------------------------------------------------------------------
    total drift:                                0.000007      0.000007      0.000122
```

## Frequencies at the wave vectors that the supercell holds, in THz

(0.167, −0.333, −0.333): 1.25 1.65 2.09 2.26 2.74 3.13 5.21 6.31 6.96

(0.500, 0.500, 0.000): 1.83 1.86 2.05 2.51 2.80 3.23 5.12 5.24 7.77

(0.333, 0.333, 0.333): 2.03 2.25 2.25 2.82 2.82 3.02 5.00 6.38 6.38
